# The study of a defect in HSE06 for F2-1: K3AgSe2O6

Its self-consistent runs, the preliminary ones and those for corrections included. Energies and band edges depend on the cutoff and k-points, and different programs and functionals share no zero. A gap that is reported also takes in k-points off these meshes
| Program | Functional | Cutoff (eV) | Cell | Å³/atom | k-points | Energy (eV) | Band edges on its mesh (eV) | Pressure (GPa) | Largest force (eV/Å) |
| --- | --- | --- | --- | --- | --- | --- | --- | --- | --- |
| Our DFT code | r2scan+rvv10 | 500 | K9Ag3Se6O18 | 17.364 | 10 | −79773.88256 | 5.3920 8.6098 | −0.215 | 0.1625 |
| Our DFT code | r2scan+rvv10 | 500 | K9Ag3Se6O18 | 17.355 | 10 | −79773.88545 | 5.4033 8.6214 | 0.008 | 0.0041 |
| Our DFT code | r2scan+rvv10 | 500 | K9Ag3Se6O18 | 17.355 | 38 | −79773.88545 | 5.4054 8.6458 | 0.008 | 0.0041 |
| Our DFT code | r2scan (the frozen core as stored) | 500 | K9Ag3Se6O18 | 17.355 | 10 | −79798.75089 | 5.4186 8.6745 | 0.919 | 0.0793 |
| Our DFT code | r2scan (the frozen core as stored) | 500 | K9Ag3Se6O18 | 17.355 | 38 | −79798.75088 | 5.4206 8.6984 | 0.919 | 0.0793 |
| Our DFT code | r2scan (the frozen core as stored) | 500 | K9Ag3Se6O18 | 17.355 | 38 | −79798.75088 | 5.4206 8.6984 |  |  |
| Our DFT code | hse06 (the frozen core as stored) | 500 | K9Ag3Se6O18 | 17.355 | 5 | −79660.75501 | 4.6496 9.1010 |  |  |
| Our DFT code | r2scan (the frozen core as stored) | 500 | K9Ag3Se6O18 | 17.355 | 18 | −79798.75091 | 5.4186 8.6745 | 0.919 | 0.0793 |
| VASP | r2scan | 420 | K9Ag3Se6O18 | 17.355 | 18 | −359.36718 |  | 0.615 | 0.2655 |
| VASP | r2scan+rvv10 | 420 | K9Ag3Se6O18 | 17.355 | 18 | −351.76283 |  | −0.241 | 0.3347 |
| Our DFT code | r2scan | 500 | K9Ag3Se6O18 | 17.355 | 10 | −79798.72387 | 5.4219 8.6776 | 0.948 | 0.0687 |
| Our DFT code | r2scan | 500 | K9Ag3Se6O18 | 17.355 | 38 | −79798.72387 | 5.4240 8.7015 | 0.948 | 0.0687 |
| Our DFT code | r2scan | 500 | K9Ag3Se6O18 | 17.355 | 10 | −79798.72387 | 5.4219 8.6776 |  |  |

Its other runs
| Program | Run | Functional | Cutoff or basis | Atoms | k-mesh | Charge | Energy (eV) | Levels round the gap (eV) |
| --- | --- | --- | --- | --- | --- | --- | --- | --- |
| VASP | supercell | pbesol | 300 eV | 108 | one point |  | −540.80590 | 0.168 0.315 3.117 3.259 |
| VASP | supercell | pbesol | 300 eV | 107 | one point | -1 | −535.68933 | 0.037 0.163 2.973 3.118 |
| VASP | supercell | pbesol | 300 eV | 107 | one point | -1 | −535.69205 | 0.034 0.156 2.964 3.104 |
| VASP | supercell | pbesol | 300 eV | 107 | one point | -1 | −535.83248 | 0.150 0.298 3.079 3.216 |
| VASP | supercell | pbesol | 300 eV | 107 | one point | -1 | −535.83911 | 0.108 0.237 3.026 3.159 |
| VASP | supercell | pbesol | 300 eV | 107 | one point | -1 | −535.84359 | 0.106 0.238 3.020 3.149 |
| VASP | supercell | pbesol | 300 eV | 107 | one point | -1 | −535.84192 | 0.123 0.254 3.032 3.167 |
| VASP | supercell | pbesol | 300 eV | 107 | one point | +1 | −535.99877 | −0.101 −0.087 −0.038 2.832 |
| VASP | supercell | pbesol | 300 eV | 107 | one point | +1 | −535.99166 | −0.097 −0.092 −0.046 2.832 |
| VASP | supercell | pbesol | 300 eV | 107 | one point | +1 | −534.69883 | 0.347 0.455 2.008 2.464 |
| VASP | supercell | pbesol | 300 eV | 107 | one point | -1 | −535.82812 | 0.113 0.249 3.022 3.158 |
| VASP | supercell | pbesol | 300 eV | 107 | one point |  | −536.02143 | −0.116 0.017 2.899 3.021; −0.074 −0.035 0.118 2.929 |
| VASP | supercell | pbesol | 300 eV | 107 | one point |  | −536.01589 | −0.100 0.013 2.891 3.012; −0.083 −0.042 0.117 2.921 |
| VASP | supercell | pbesol | 300 eV | 107 | one point |  | −536.02312 | −0.108 0.012 2.890 3.015; −0.081 −0.041 0.114 2.921 |
| VASP | supercell | r2scan+rvv10 | 420 eV | 108 | one point |  | −1055.37116 | −0.252 −0.178 3.110 3.298 |
| VASP | supercell | r2scan+rvv10 | 420 eV | 107 | one point | -1 | −1045.51167 | −0.324 −0.241 3.028 3.206 |
| VASP | supercell | r2scan+rvv10 | 420 eV | 107 | one point | +1 | −1043.37162 | −0.057 0.022 1.994 2.437 |
| VASP | supercell distorted for a carrier | pbesol | 300 eV | 107 | one point | -1 | −535.36174 | 0.374 1.106 3.066 3.229 |
| VASP | supercell distorted for a carrier | pbesol | 300 eV | 107 | one point | -1 | −534.80925 | 0.463 1.281 2.897 3.029 |
| VASP | supercell distorted for a carrier | pbesol | 300 eV | 107 | one point | -1 | −534.67035 | 0.465 1.367 2.911 3.031 |
| VASP | supercell distorted for a carrier | pbesol | 300 eV | 107 | one point | -1 | −535.34709 | 0.388 1.130 3.068 3.236 |
| VASP | supercell distorted for a carrier | r2scan+rvv10 | 420 eV | 107 | one point | -1 | −1044.93743 | 0.051 0.893 3.051 3.285 |
| VASP | supercell | pbesol | 300 eV | 107 | one point | -1 | −535.84099 | 0.119 0.251 3.032 3.164 |
| VASP | supercell | pbesol | 300 eV | 108 | one point |  | −540.79897 | 0.168 0.304 3.104 3.248 |
| VASP | supercell | hse06 | 420 eV | 107 | one point | -1 | −642.02317 | −1.060 −0.991 3.433 3.608 |
| VASP | supercell | hse06 | 420 eV | 108 | one point |  | −646.75013 | −0.973 −0.941 3.509 3.692 |
| VASP | supercell | hse06 | 420 eV | 107 | one point |  | −641.31528 | −1.087 −1.044 3.344 3.445; −1.087 −1.043 −0.240 3.369 |
